# Thermal expansion and heat capacity: Mn5Co3F26, polymorph S55

The nominal charges in Mn5Co3F26 are Mn +4, Co +2 and F -1.

Thermal expansion and heat capacity of polymorph S55, from harmonic phonons in the learned potential
| At 300 K | Value | Error bar | The bar covers |
| --- | --- | --- | --- |
| Volume expansion, first order (10⁻⁶/K) | 58.3 | ±3.1 | supercell, mesh and strain; the two theories |
| Volume expansion, quasi-harmonic over volume (10⁻⁶/K) | 61.2 | ±3.0 | the two theories; the fit's range |
| Grüneisen parameter, αBV/Cv | 0.68 | ±0.03 | supercell, mesh and strain; the two theories |
| Cp (J/(K mol of atoms)) | 20.24 | ±0.03 | supercell, mesh and strain; the expansion's bar |
| Vibrational entropy (J/(K mol of atoms)) | 21.61 | ±0.02 | supercell, mesh and strain |
| Static bulk modulus (GPa) | 32.7 | ±0.1 | supercell, mesh and strain |
| Bulk modulus, quasi-harmonic over volume (GPa) | 29.7 | ±0.2 | the fit's range |
| Cp (J/(g K)) | 0.728 | ±0.001 | supercell, mesh and strain; the expansion's bar |
| Debye temperature of the hot limit, from the mean square frequency (K) | 687 | not calculated | nothing |

Linear expansion of S55 at 300 K, to first order (10⁻⁶/K)
| Run | Along a | Along b | Along c | Least principal value | Middle | Greatest |
| --- | --- | --- | --- | --- | --- | --- |
| Main | 24.4 | 14.6 | 18.1 | 9.4 | 23.8 | 25.1 |
| Repeated with other settings | 24.2 | 15.0 | 18.5 | 10.0 | 23.8 | 25.1 |

Against temperature
| T (K) | Volume expansion, first order (10⁻⁶/K) | Volume expansion, quasi-harmonic over volume (10⁻⁶/K) | Cp, first order (J/(g K)) | Bulk modulus, quasi-harmonic over volume (GPa) |
| --- | --- | --- | --- | --- |
| 100 | 33.5 | 34.4 | 0.319 | 31.1 |
| 200 | 51.4 | 53.3 | 0.592 | 30.5 |
| 300 | 58.3 | 61.2 | 0.728 | 29.7 |
| 400 | 61.4 | 65.3 | 0.798 | 28.9 |
| 600 | 63.9 | 69.7 | 0.863 | 27.4 |
| 900 | 65.1 | 73.1 | 0.904 | 25.3 |

Sources of the error bar on the first-order volume expansion of S55, added in quadrature
| Source | Arithmetic | Change (10⁻⁶/K) |
| --- | --- | --- |
| supercell, mesh and strain | 58.95 − 58.25 | 0.70 |
| the two theories | 61.23 − 58.25 | 2.98 |

Limits and warnings
No bar covers anharmonicity beyond the quasi-harmonic level or the functional's error.
The potential has no spins, so magnetic order, its heat capacity and its coupling to the lattice are left out.
For Co in S55 43% of the rms force isn't harmonic at 600 K, so that element's motion is rough from there.
No separate long-range electric term is added to the phonons, so the splitting of longitudinal from transverse optical modes is missing at Γ and rough near it.
Values above room temperature assume that the phase survives. The electrons' heat capacity is left out.

Wall time and hardware
The relaxation and the phonons at rest, under strain and at each volume, with their tests, in the learned potential, for S55 (34 atoms in the cell): 40 s on one H100 and 20 CPU cores, both shared with up to five other calculations.
